# A search for the whole electrode reaction for S1: EuAs3W3O18

Its self-consistent runs, the preliminary ones and those for corrections included. Energies and band edges depend on the program, functional, cutoff and k-points. VASP's pressures are less well converged than its energies
| Program | Functional | Cutoff (eV) | Cell | Å³/atom | k-points | Energy (eV) | Pressure (GPa) | Largest force (eV/Å) |
| --- | --- | --- | --- | --- | --- | --- | --- | --- |
| VASP | r2scan+rvv10 (spin) | 500 | As8O20 | 12.287 | 9 | −264.60249 |  | 0.0824 |
| VASP | r2scan+rvv10 | 600 | As8O20 | 12.138 | 6 | −264.63258 | −0.054 | 0.0322 |
| VASP | r2scan+rvv10 | 600 | As8O20 | 12.138 | 18 | −264.64078 | −0.042 | 0.0330 |
| VASP | r2scan+rvv10 (spin) | 500 | W8O24 | 13.453 | 10 | −637.95511 |  | 0.4422 |
| VASP | r2scan+rvv10 | 600 | W8O24 | 12.775 | 6 | −638.16603 | −0.126 | 0.0266 |
| VASP | r2scan+rvv10 | 600 | W8O24 | 12.775 | 26 | −638.22359 | −0.136 | 0.0667 |
| VASP | r2scan+rvv10 (spin) | 500 | Eu2As2O8 | 12.292 | 8 | −181.08066 |  | 0.1109 |
| VASP | r2scan+rvv10 (spin) | 600 | Eu2As2O8 | 12.089 | 8 | −181.11244 | 0.037 | 0.0014 |
| VASP | r2scan+rvv10 (spin) | 600 | Eu2As2O8 | 12.089 | 36 | −181.11246 | −0.032 | 0.0011 |
| VASP | r2scan+rvv10 (spin) | 500 | Eu2As2O8 | 12.089 | 14 | −181.10155 |  | 0.0090 |
| VASP | r2scan+rvv10 (spin) | 500 | Eu2As2O8 | 12.089 | 14 | −181.10125 |  | 0.0091 |
| VASP | r2scan+rvv10 (spin) | 500 | Eu4As4O16 | 12.089 | 20 | −362.19256 |  | 0.0224 |
| VASP | r2scan+rvv10 (spin) | 500 | Eu2As2O8 | 12.089 | 16 | −181.10301 |  | 0.0089 |
| VASP | r2scan+rvv10 (spin) | 600 | Eu2As2O8 | 12.089 | 26 | −181.11252 | −0.092 | 0.0041 |
| VASP | r2scan+rvv10 (spin) | 500 | Eu2As2O2 | 20.216 | 19 | −131.30586 |  | 0.0654 |
| VASP | r2scan+rvv10 (spin) | 600 | Eu2As2O2 | 19.834 | 26 | −131.26430 | 0.029 | 0.0056 |
| VASP | r2scan+rvv10 (spin) | 500 | Eu2As2O2 | 19.834 | 74 | −131.29953 |  | 0.0648 |
| VASP | r2scan+rvv10 (spin) | 500 | Eu2As2O2 | 19.834 | 74 | −131.25712 |  | 0.0290 |
| VASP | r2scan+rvv10 (spin) | 500 | Eu4As4O4 | 19.834 | 38 | −262.49157 |  | 0.0555 |
| VASP | r2scan+rvv10 (spin) | 500 | Eu2As2O2 | 19.834 | 74 | −131.25715 |  | 0.0286 |
| VASP | r2scan+rvv10 (spin) | 500 | Eu4As4O4 | 19.834 | 47 | −262.62665 |  | 0.0511 |
| VASP | r2scan+rvv10 (spin) | 500 | Eu2As2O2 | 19.834 | 77 | −131.26184 |  | 0.0324 |
| VASP | r2scan+rvv10 (spin) | 500 | Eu4As4O4 | 19.834 | 62 | −262.54636 |  | 0.0628 |
| VASP | r2scan+rvv10 (spin) | 500 | Eu4As4O4 | 19.834 | 62 | −262.54719 |  | 0.0695 |
| VASP | r2scan+rvv10 (spin) | 500 | Eu2As2O2 | 19.834 | 77 | −131.25956 |  | 0.0510 |
| VASP | r2scan+rvv10 (spin) | 600 | Eu4As4O4 | 19.681 | 13 | −262.79214 | 0.036 | 0.0116 |
| VASP | r2scan+rvv10 (spin) | 600 | Eu4As4O4 | 19.681 | 40 | −262.62759 | 0.162 | 0.2744 |
| VASP | r2scan+rvv10 (spin) | 600 | Eu4As4O4 | 19.757 | 40 | −262.64636 | −0.078 | 0.0095 |
| VASP | r2scan+rvv10 (spin) | 500 | Li6As2O8 | 10.332 | 12 | −132.84992 |  | 0.0724 |
| VASP | r2scan+rvv10 | 600 | Li6As2O8 | 10.284 | 10 | −132.88413 | −0.000 | 0.0179 |
| VASP | r2scan+rvv10 | 600 | Li6As2O8 | 10.284 | 30 | −132.88439 | −0.130 | 0.0178 |
| VASP | r2scan+rvv10 (spin) | 500 | Li8W2O10 | 8.845 | 19 | −245.04758 |  | 0.0996 |
| VASP | r2scan+rvv10 | 600 | Li8W2O10 | 8.727 | 10 | −245.11262 | 0.015 | 0.0358 |
| VASP | r2scan+rvv10 | 600 | Li8W2O10 | 8.727 | 62 | −245.11316 | 0.026 | 0.0354 |
| VASP | r2scan+rvv10 (spin) | 500 | Li6O6W1 | 9.407 | 12 | −142.40446 |  | 0.0755 |
| VASP | r2scan+rvv10 | 600 | Li6O6W1 | 9.283 | 6 | −142.44925 | −0.168 | 0.0101 |
| VASP | r2scan+rvv10 | 600 | Li6O6W1 | 9.283 | 32 | −142.45128 | −0.197 | 0.0098 |
| VASP | r2scan+rvv10 (spin) | 500 | As2 | 26.917 | 16 | −28.56913 |  | 0.0550 |
| VASP | r2scan+rvv10 | 600 | As2 | 21.831 | 16 | −28.70963 | 0.025 | 0.0327 |
| VASP | r2scan+rvv10 | 600 | As2 | 22.519 | 17 | −28.64502 | −0.023 | 0.0009 |
| VASP | r2scan+rvv10 | 600 | As2 | 22.519 | 55 | −28.61741 | −0.210 | 0.2302 |
| VASP | r2scan+rvv10 | 600 | As2 | 22.519 | 288 | −28.60649 | −0.155 | 0.2208 |
| VASP | r2scan+rvv10 | 600 | As2 | 21.775 | 288 | −28.61276 | −0.002 | 0.0031 |
